# Excerpts of the magnetic runs: Ca2GaBr3O10 (part 3 of 4)

These runs are our DFT code's, and start from VASP's structure. Unless another functional is named they are based on r²SCAN, with a Hubbard U where the polymorph has one.

The nominal charges in Ca2GaBr3O10 are Ca +2, Ga +1, Br +5 and O -2.

Our DFT code, the lowest of the runs with spin–orbit coupling, polymorph S14. Fully relativistic potentials give this energy a zero of its own
Magnetization: |M| = 3.9995 μB,  M = (-0.0001, -3.9995, -0.0003) μB
E sigma→0 (E₀):  -85905.665768 eV

Our DFT code, high-frequency dielectric response in HSE06, polymorph S14
The run left the spins that it started with, so it sets no share of exact exchange, and the final method is HSE06+D4.

On the structure relaxed in HSE06+D4, polymorph S14 (64 atoms, P1, 21.228 Å³ an atom). The gaps are between the points of a coarse k-mesh, and so are upper limits
method and order          E (eV)        gap (eV)  net moment (μB)  moments (μB)
HSE06+D4, lowest order    -85759.51388  3.528     4.0              O |m| 0.00 to 0.58
HSE06+D4, parallel spins  -85759.46888  3.511     20.0             O |m| 0.00 to 0.58
runs in which some moments turned over or changed size, to under a third, and which so ended in another state than they started in: that relaxation; the first row; the second row
runs in which an O₂ molecule lost its spin, a fault of convergence that leaves the energy too high and can make the gap far too small: that relaxation

The lowest order's own cell after that relaxation, and its moments over 0.3 μB, polymorph S14. Some moments turned over or were lost in that relaxation, so this is no longer the lowest order
a =   8.3831   0.0037   0.1287  (Å; length 8.384)
b =  -3.6416  10.4011  -0.3857  (Å; length 11.027)
c =  -2.8112  -2.7134  15.6216  (Å; length 16.103)
element  fractional position   moment (μB)
O        0.3161 0.2996 0.8078  +0.55
O        0.3136 0.1848 0.0455  +0.55
O        0.8664 0.5022 0.0593  +0.55
O        0.9437 0.0063 0.0766  +0.55
O        0.2715 0.5200 0.0492  -0.55
O        0.6520 0.7121 0.1206  +0.56
O        0.0636 0.8643 0.2091  -0.53
O        0.6479 0.6069 0.8295  -0.55
O        0.8931 0.9770 0.0007  +0.56
O        0.7460 0.4484 0.0004  +0.56
O        0.4085 0.2857 0.8670  +0.56
O        0.4113 0.2934 0.0769  +0.56
O        0.7600 0.7090 0.8630  -0.56
O        0.1170 0.2995 0.1763  -0.58
O        0.1359 0.9838 0.8619  -0.55
O        0.6657 0.7189 0.0487  +0.55
O        0.9682 0.2633 0.9761  +0.55
O        0.3109 0.7792 0.8170  +0.55
O        0.5991 0.0806 0.0753  -0.56
O        0.3068 0.8142 0.0481  -0.56
O        0.0076 0.9765 0.8141  -0.56
O        0.9908 0.5367 0.8687  -0.55
O        0.0596 0.3767 0.2056  -0.53
O        0.1783 0.8296 0.0165  -0.56
O        0.6998 0.1895 0.1025  -0.55
O        0.0159 0.2467 0.9112  +0.56
O        0.4039 0.7535 0.8701  +0.56
O        0.0589 0.7560 0.1854  -0.57
O        0.3157 0.5119 0.9827  -0.56
O        0.0110 0.4659 0.8119  -0.56

Our DFT code, HSE06+D4, polymorph S14: the lowest order once more, with slower mixing and whole bands filled, since none of the final hybrid runs ended in it. It is on the structure that r²SCAN+D4 relaxed, at 500 eV and on a 2×1×1 k-mesh
Crystal: 64 atoms, lattice volume = 1302.574 Å³
Magnetization: -4.0000 μB (226.0000 up, 230.0000 down)
Absolute magnetization: 32.7556 μB (∫|ρ↑−ρ↓|, with the PAW one-centre terms)
E sigma→0 (E₀):  -85759.261621 eV
gap on that mesh (eV): 3.347
element  moment in r²SCAN (μB)  in HSE06 (μB)
O        +0.56                  +0.56
O        +0.56                  +0.56
O        +0.56                  +0.56
O        +0.56                  +0.56
O        -0.56                  -0.56
O        +0.57                  +0.57
O        -0.54                  -0.53
O        -0.57                  -0.56
O        +0.58                  +0.57
O        +0.57                  +0.57
O        +0.57                  +0.57
O        +0.56                  +0.56
O        -0.57                  -0.57
O        -0.59                  -0.59
O        -0.57                  -0.57
O        +0.56                  +0.56
O        +0.55                  +0.55
O        +0.56                  +0.56
O        -0.57                  -0.57
O        -0.57                  -0.57
O        -0.56                  -0.56
O        -0.56                  -0.56
O        -0.54                  -0.53
O        -0.57                  -0.57
O        -0.57                  -0.57
O        -0.56                  -0.56
O        +0.57                  +0.57
O        +0.57                  +0.57
O        -0.57                  -0.56
O        -0.59                  -0.59
O        -0.56                  -0.56
O        -0.57                  -0.57

Starting structure, polymorph S2, from a relaxation in r²SCAN+rVV10 that didn't meet its tolerances
atoms  volume (Å³ an atom)
32     19.732

The state that goes on, after relaxation of the cell and atoms in r²SCAN+D4, polymorph S2
state    atoms  volume (Å³ an atom)  space group  E (eV)        gap (eV)  moments (μB)
start 1  32     20.248               P1           -42982.96793  2.035     O |m| 0.00 to 0.59

The primitive cell to which the supercells and wavevectors below refer, and its spins, polymorph S2
a =   5.5327   0.0010  -0.0261  (Å; length 5.533)
b =   2.7404   7.9516   0.0431  (Å; length 8.411)
c =   2.0499   1.1689  14.7269  (Å; length 14.915)
element  fractional position   moment (μB)
O        0.9827 0.7127 0.8680  +0.57
O        0.6673 0.4778 0.8145  +0.57
O        0.0403 0.1054 0.0205  +0.57
O        0.8559 0.5868 0.0896  +0.57
O        0.3988 0.2974 0.0644  +0.57
O        0.4238 0.7567 0.9602  +0.57
O        0.7318 0.9056 0.1802  +0.54
O        0.3401 0.1050 0.8194  +0.57

Collinear spin orders in r²SCAN, polymorph S2, with each oxygen molecule as one spin at its centre: the lowest 14 of 58, each against parallel spins in its own supercell (rows of the matrix on the primitive cell)
supercell    spins             above parallel (meV a primitive cell)  gap (eV)
100/011/002  udududuududududd  -37.237                                2.07
101/011/002  uuuudddddddduuuu  -35.176                                2.10
110/020/001  duuududuudddudud  -34.746                                2.09
100/020/001  uddudddudduduuud  -34.500                                2.06
100/010/001  uudduudd          -33.418                                2.07
100/010/001  uuuduuud          -33.319                                2.07
200/010/001  uudduddudduuduud  -33.059                                2.10
100/011/002  ddududuuuudududd  -32.744                                2.07
100/010/002  uududddddduduuuu  -32.177                                2.07
100/011/002  duudddddudduuuuu  -31.443                                2.06
100/010/001  ududuudd          -30.643                                2.07
200/010/001  uduuduuududduddd  -29.881                                2.10
200/010/001  udddududdduududu  -29.541                                2.08
100/020/001  uddudduududuuudd  -28.969                                2.06

The order that is called the lowest from here on, polymorph S2
udududuududududd in 100/011/002





Classical Monte Carlo on the fitted couplings, without anisotropy, polymorph S2. Those that aren't determined keep the damped fit's own values. The order parameter m is the root of the spins' share in their strongest wavevector, and the other columns are the largest cell's. χ is from the net moment's mean square with nothing subtracted, so in a cell with a net moment it grows with the cell
T (K)  m, 384 spins  m, 1536 spins  m, 3072 spins  C (k_B a spin)  χ (μB/T a spin)  net moment / saturation  wavevector
0.752  0.565         0.532          0.608          0.98            0.0134           0.003                    0.25 0.75 0.75
0.998  0.556         0.574          0.560          0.90            0.0146           0.004                    0.25 0.75 0.25
1.32   0.552         0.655          0.547          1.12            0.0132           0.004                    0.25 0.75 0.25
1.76   0.537         0.582          0.532          1.20            0.0129           0.005                    0.25 0.75 0.25
2.17   0.591         0.539          0.544          1.15            0.0123           0.005                    0.25 0.75 0.75
2.88   0.548         0.549          0.484          1.15            0.0143           0.006                    0.25 0.75 0.75
3.83   0.472         0.434          0.414          1.17            0.0135           0.007                    0.25 0.75 0
5      0.391         0.308          0.262          1.25            0.0112           0.007                    0.25 0.75 0
6.28   0.328         0.211          0.155          0.94            0.0138           0.009                    0.25 0.75 0
8.34   0.283         0.160          0.117          0.94            0.0114           0.009                    0.167 0.75 0
10.3   0.266         0.144          0.106          0.67            0.0103           0.010                    0.25 0.75 0.25

Peaks in that Monte Carlo, polymorph S2
spins  peak of m's variance (K)  maximum of smoothed C (K)  its height (k_B a spin)
384    3.26                      3.57                       1.31
1536   1.43                      4.41                       1.36
3072   2.17                      4.73                       1.44
peak of m's variance for 8 sets of couplings drawn from the fit's errors, each cooled through half as many temperatures, 384 spins (K): 0.98, 0.95, 3.48, 1.55, 1.29, 3.19, 4.2, 2.44
their standard deviation (K): 1.25
m at the lowest temperature (0.752 K), from the smallest cell to the largest: 0.565, 0.532, 0.608
the largest cell's strongest wavevector at the 16 temperatures below the peak: 0.25 0.75 0.25 at 10; 0.25 0.75 0.5 at 3; 0.25 0.75 0 at 2; 0.25 0.75 0.75 at 1
its highest m there: 0.608, too low to establish an order with one wavevector

The lowest order after its own relaxation in r²SCAN+D4, polymorph S2. A supercell has its own k-mesh, so this energy doesn't compare with the primitive cell's
state         atoms  volume (Å³ an atom)  space group  E (eV)        gap (eV)  moments (μB)
lowest order  64     19.921               P1           -85966.11889  2.105     O |m| 0.00 to 0.59



Our DFT code, the lowest of the runs with spin–orbit coupling, polymorph S2. Fully relativistic potentials give this energy a zero of its own
Magnetization: |M| = 0.0000 μB,  M = (+0.0000, -0.0000, -0.0000) μB
E sigma→0 (E₀):  -85905.653401 eV

Our DFT code, high-frequency dielectric response in HSE06, polymorph S2
The run left the spins that it started with, so it sets no share of exact exchange, and the final method is HSE06+D4.

On the structure relaxed in HSE06+D4, polymorph S2 (64 atoms, P1, 20.845 Å³ an atom). The gaps are between the points of a coarse k-mesh, and so are upper limits
method and order          E (eV)       gap (eV)  net moment (μB)  moments (μB)
HSE06+D4, lowest order    -85759.0496  3.605     -2.0             O |m| 0.00 to 0.57
HSE06+D4, parallel spins  -85759.3762  3.541     32.0             O |m| 0.00 to 0.58
runs in which some moments turned over or changed size, to under a third, and which so ended in another state than they started in: the first row
runs in which an O₂ molecule lost its spin, a fault of convergence that leaves the energy too high and can make the gap far too small: the first row

The lowest order's own cell after that relaxation, and its moments over 0.3 μB, polymorph S2
a =  -5.5161  -0.0037   0.0071  (Å; length 5.516)
b =  -0.0430  15.8690   0.3016  (Å; length 15.872)
c =   0.6424   6.6048 -15.1156  (Å; length 16.508)
element  fractional position   moment (μB)
O        0.7655 0.3135 0.1379  +0.55
O        0.1888 0.1328 0.1881  -0.55
O        0.4038 0.5668 0.9684  +0.55
O        0.3262 0.8432 0.8991  -0.55
O        0.9156 0.6861 0.9298  +0.55
O        0.2271 0.3575 0.0404  -0.56
O        0.2215 0.0493 0.8152  +0.53
O        0.7047 0.9527 0.1898  +0.55
O        0.4279 0.7714 0.9343  -0.56
O        0.0622 0.0305 0.0216  -0.56
O        0.6149 0.2921 0.1914  +0.55
O        0.0067 0.1379 0.1451  -0.56
O        0.5261 0.9840 0.1454  +0.55
O        0.4220 0.0421 0.8466  +0.57
O        0.4614 0.1751 0.0042  -0.56
O        0.8576 0.8729 0.9809  +0.55
O        0.2655 0.8135 0.1379  -0.55
O        0.6888 0.6328 0.1881  +0.55
O        0.9037 0.0668 0.9684  -0.55
O        0.8261 0.3432 0.8991  +0.55
O        0.4155 0.1861 0.9297  -0.55
O        0.7272 0.8575 0.0404  +0.56
O        0.7215 0.5493 0.8152  -0.53
O        0.2047 0.4527 0.1899  -0.55
O        0.9278 0.2714 0.9343  +0.56
O        0.5623 0.5305 0.0216  +0.56
O        0.1149 0.7921 0.1914  -0.55
O        0.5067 0.6379 0.1451  +0.56
O        0.0261 0.4840 0.1454  -0.55
O        0.9220 0.5421 0.8466  -0.57
O        0.9615 0.6751 0.0042  +0.56
O        0.3575 0.3729 0.9808  -0.55

Our DFT code, HSE06+D4, polymorph S2: the lowest order once more, with slower mixing and whole bands filled, since none of the final hybrid runs ended in it. It is on the structure that r²SCAN+D4 relaxed, at 500 eV and on a 2×1×1 k-mesh
Crystal: 64 atoms, lattice volume = 1274.969 Å³
Magnetization: 0.0000 μB (228.0000 up, 228.0000 down)
Absolute magnetization: 32.7172 μB (∫|ρ↑−ρ↓|, with the PAW one-centre terms)
E sigma→0 (E₀):  -85759.206911 eV
gap on that mesh (eV): 3.395
element  moment in r²SCAN (μB)  in HSE06 (μB)
O        +0.56                  +0.56
O        -0.57                  -0.56
O        +0.56                  +0.56
O        -0.56                  -0.56
O        +0.57                  +0.56
O        -0.57                  -0.57
O        +0.54                  +0.54
O        +0.56                  +0.56
O        -0.57                  -0.57
O        -0.57                  -0.57
O        +0.56                  +0.56
O        -0.57                  -0.57
O        +0.56                  +0.56
O        +0.59                  +0.59
O        -0.57                  -0.57
O        +0.56                  +0.56
O        -0.56                  -0.56
O        +0.57                  +0.56
O        -0.56                  -0.56
O        +0.56                  +0.56
O        -0.57                  -0.56
O        +0.57                  +0.57
O        -0.54                  -0.54
O        -0.56                  -0.56
O        +0.57                  +0.57
O        +0.57                  +0.57
O        -0.56                  -0.56
O        +0.57                  +0.57
O        -0.56                  -0.56
O        -0.59                  -0.59
O        +0.57                  +0.57
O        -0.56                  -0.56
this energy is below that of the earlier row "HSE06+D4, lowest order", so that run had converged to an excited state, and isn't the hybrid's ground state

Starting structure, polymorph S3, as r²SCAN+rVV10 relaxed it
atoms  volume (Å³ an atom)
32     19.967

The state that goes on, after relaxation of the cell and atoms in r²SCAN+D4, polymorph S3
state    atoms  volume (Å³ an atom)  space group  E (eV)        gap (eV)  moments (μB)
start 1  32     20.586               P1           -42982.94122  2.006     O |m| 0.00 to 0.60

The primitive cell to which the supercells and wavevectors below refer, and its spins, polymorph S3
a =   5.5290  -0.0082  -0.0701  (Å; length 5.529)
b =   2.7326   7.9324   0.0076  (Å; length 8.390)
c =   2.5084   1.6388  14.9889  (Å; length 15.285)
element  fractional position   moment (μB)
O        0.0354 0.6520 0.0071  +0.57
O        0.2358 0.3097 0.8408  +0.58
O        0.5393 0.8549 0.1020  +0.58
O        0.8445 0.4643 0.1949  +0.54
O        0.4063 0.2924 0.0365  +0.57
O        0.4271 0.7533 0.8608  +0.57
O        0.9707 0.0431 0.0580  +0.57
O        0.8003 0.0031 0.8241  +0.57

Collinear spin orders in r²SCAN, polymorph S3, with each oxygen molecule as one spin at its centre: the lowest 14 of 58, each against parallel spins in its own supercell (rows of the matrix on the primitive cell)
supercell    spins             above parallel (meV a primitive cell)  gap (eV)
100/010/001  uddduduu          -29.743                                2.08
100/011/002  dddududuuuududud  -27.977                                2.07
100/010/001  uuuudddd          -27.536                                2.06
100/010/001  uddduuuu          -27.305                                2.06
200/010/001  dddduuuuduuudddd  -26.974                                2.08
100/010/001  uudduduu          -26.747                                2.08
100/010/001  uddddduu          -26.546                                2.07
101/010/002  duuuuudddduududd  -26.465                                2.07
100/010/001  uuududdd          -25.377                                2.06
100/011/002  uududduddduduudu  -24.204                                2.06
100/011/002  uddduuduuuududud  -24.099                                2.06
110/020/001  duuududduddduduu  -22.796                                2.08
100/010/001  uududduu          -22.117                                2.06
100/010/001  uudddddd          -21.784                                2.04

The order that is called the lowest from here on, polymorph S3
uddduduu in 100/010/001


Our DFT code, HSE06, polymorph S3, the lowest order, run in supercell 100/011/002
Crystal: 64 atoms, lattice volume = 1317.474 Å³
Magnetization: 0.0000 μB (228.0000 up, 228.0000 down)
Absolute magnetization: 32.9301 μB (∫|ρ↑−ρ↓|, with the PAW one-centre terms)
E sigma→0 (E₀):  -85751.718009 eV

Our DFT code, HSE06, polymorph S3, a rival (dddududuuuududud in 100/011/002), run in supercell 100/011/002
Crystal: 64 atoms, lattice volume = 1317.474 Å³
Magnetization: 0.0000 μB (228.0000 up, 228.0000 down)
Absolute magnetization: 32.9229 μB (∫|ρ↑−ρ↓|, with the PAW one-centre terms)
E sigma→0 (E₀):  -85751.715759 eV

That rival above the lowest order, polymorph S3. It is the closest among the orders that fit one supercell with the lowest, kept their moments before the hybrid and differ from it in the fitted pairs' alignments. The hybrid's difference is rounded to a hundredth of a meV
functional  meV a primitive cell
r²SCAN      1.767
HSE06       1.120



The lowest order after its own relaxation in r²SCAN+D4, polymorph S3
state         atoms  volume (Å³ an atom)  space group  E (eV)        gap (eV)  moments (μB)
lowest order  32     20.007               P1           -42983.08506  2.088     O |m| 0.00 to 0.59



Our DFT code, the lowest of the runs with spin–orbit coupling, polymorph S3. Fully relativistic potentials give this energy a zero of its own
Magnetization: |M| = 0.0002 μB,  M = (+0.0000, +0.0002, +0.0000) μB
E sigma→0 (E₀):  -42952.855056 eV

Our DFT code, high-frequency dielectric tensor by linear response in HSE06, polymorph S3, and the hybrid's share of exact exchange
  2.559    0.019    0.067
  0.019    2.493    0.025
  0.067    0.025    2.351
3 / trace = 3 / 7.404 = 0.405
Our DFT code warned that the k-mesh looks too coarse for this response.

On the structure relaxed in r2SCAN+EpsX+D4, polymorph S3 (32 atoms, P1, 20.21 Å³ an atom). The gaps are between the points of a coarse k-mesh, and so are upper limits
method and order                E (eV)        gap (eV)  net moment (μB)  moments (μB)
r2SCAN+EpsX+D4, lowest order    -42961.00063  6.438     0.0              O |m| 0.00 to 0.59
r2SCAN+EpsX+D4, parallel spins  -42960.9232   6.304     16.0             O |m| 0.00 to 0.59
HSE06+D4, lowest order          -42879.64091  3.627     0.0              O |m| 0.00 to 0.56

The lowest order's own cell after that relaxation, and its moments over 0.3 μB, polymorph S3
a =   5.4995  -0.0074   0.0121  (Å; length 5.500)
b =   2.7207   7.8996   0.0156  (Å; length 8.355)
c =   2.7085   1.5742  14.8874  (Å; length 15.213)
element  fractional position   moment (μB)
O        0.1155 0.6341 0.0233  +0.57
O        0.1551 0.2561 0.8639  -0.57
O        0.5857 0.8547 0.0979  -0.57
O        0.8435 0.4617 0.1894  -0.54
O        0.4568 0.2555 0.0195  +0.57
O        0.5179 0.7038 0.8608  -0.57
O        0.9897 0.1341 0.0974  +0.56
O        0.9044 0.9493 0.8669  +0.57
O        0.6605 0.4726 0.1568  -0.59
O        0.5223 0.8307 0.0326  -0.57
O        0.0182 0.5814 0.9763  +0.57
O        0.0298 0.3453 0.8102  -0.56
O        0.7414 0.0256 0.8225  +0.57
O        0.9945 0.0352 0.0498  +0.57
O        0.5790 0.3197 0.9620  +0.57
O        0.4220 0.6458 0.8160  -0.57

Starting structure, polymorph S5, from a relaxation in r²SCAN+rVV10 that didn't meet its tolerances
atoms  volume (Å³ an atom)
32     19.718

The state that goes on, after relaxation of the cell and atoms in r²SCAN+D4, polymorph S5
state    atoms  volume (Å³ an atom)  space group  E (eV)        gap (eV)  moments (μB)
start 1  32     20.347               P1           -42982.95046  2.104     O |m| 0.00 to 0.59

The primitive cell to which the supercells and wavevectors below refer, and its spins, polymorph S5
a =   5.5361  -0.0021   0.0079  (Å; length 5.536)
b =   2.7631   7.9414   0.0431  (Å; length 8.408)
c =  -1.8826  -3.8609  14.7858  (Å; length 15.397)
element  fractional position   moment (μB)
O        0.5956 0.1294 0.1034  +0.57
O        0.2614 0.9249 0.1255  +0.57
O        0.5265 0.6680 0.9340  +0.57
O        0.8332 0.2554 0.9672  +0.57
O        0.4043 0.8841 0.7924  +0.54
O        0.2562 0.4159 0.9421  +0.57
O        0.9654 0.8681 0.8901  +0.56
O        0.8995 0.5624 0.1801  +0.57

Collinear spin orders in r²SCAN, polymorph S5, with each oxygen molecule as one spin at its centre: the lowest 14 of 58, each against parallel spins in its own supercell (rows of the matrix on the primitive cell)
supercell    spins             above parallel (meV a primitive cell)  gap (eV)
100/010/001  uuududuu          -31.203                                2.13
100/010/001  ududdduu          -30.710                                2.15
110/020/001  dududuududududdu  -30.198                                2.14
100/020/001  ddudddduuududuud  -29.381                                2.13
101/011/002  ududddddduduuuuu  -29.220                                2.16
101/011/002  udduduuuududdddd  -29.074                                2.14
100/010/001  udddduuu          -28.500                                2.14
101/011/002  udududdddududuuu  -28.493                                2.15
100/010/001  uddduuuu          -28.287                                2.13
100/010/001  uudduuuu          -28.277                                2.13
110/020/001  dudddduuuduuuudd  -28.224                                2.15
100/010/001  uuuuuddd          -26.898                                2.13
100/010/001  uuudduuu          -26.812                                2.14
100/010/001  uduudddd          -26.646                                2.13



Our DFT code, HSE06, polymorph S5, the lowest order, run in supercell 100/010/001
Crystal: 32 atoms, lattice volume = 651.092 Å³
Magnetization: 8.0000 μB (118.0000 up, 110.0000 down)
Absolute magnetization: 16.4752 μB (∫|ρ↑−ρ↓|, with the PAW one-centre terms)
E sigma→0 (E₀):  -42875.819249 eV

Our DFT code, HSE06, polymorph S5, a rival (ududdduu in 100/010/001), run in supercell 100/010/001
Crystal: 32 atoms, lattice volume = 651.092 Å³
Magnetization: 0.0000 μB (114.0000 up, 114.0000 down)
Absolute magnetization: 16.4669 μB (∫|ρ↑−ρ↓|, with the PAW one-centre terms)
E sigma→0 (E₀):  -42875.817361 eV

That rival above the lowest order, polymorph S5. It is the closest among the orders that fit one supercell with the lowest, kept their moments before the hybrid and differ from it in the fitted pairs' alignments. The hybrid's difference is rounded to a hundredth of a meV
functional  meV a primitive cell
r²SCAN      0.493
HSE06       1.890


